# Inelastic neutron scattering: KV12Ag2Au9O36, polymorph S374

The nominal charges in KV12Ag2Au9O36 are K +1, V +5, Ag +1, Au +1 and O -2.

Inelastic neutron scattering of polymorph S374: peaks of a powder's coherent one-phonon spectrum at 20 K, from the learned potential's phonons, averaged over Q from 2 to 10 1/Å
A peak is a bin, 1.30 meV wide, that stands over three combined standard errors above the dip between it and any higher one. The search starts after the first bin that lies wholly above 0.1 THz, and at most the ten highest are listed.
| Energy (meV) | THz | S (fm² per meV and atom) | Standard error of S over ten batches of directions |
| --- | --- | --- | --- |
| 3.3 | 0.79 | 0.2166 | ±0.0047 |
| 13.7 | 3.31 | 0.0910 | ±0.0010 |
| 21.5 | 5.20 | 0.0708 | ±0.0009 |
| 29.3 | 7.09 | 0.0651 | ±0.0009 |
| 37.1 | 8.98 | 0.0445 | ±0.0005 |
| 46.3 | 11.19 | 0.0146 | ±0.0002 |
| 59.3 | 14.34 | 0.0210 | ±0.0005 |
| 63.2 | 15.28 | 0.0139 | ±0.0002 |
| 68.4 | 16.54 | 0.0202 | ±0.0004 |
| 124.5 | 30.09 | 0.0103 | ±0.0002 |

Limits and warnings
The bars cover the sampling alone. Incoherent scattering, absorption, scattering by several phonons and the modes' widths are left out, as is which Q and E an instrument can reach.
In S374 55% of the rms force at 600 K isn't harmonic, so its values at that temperature and above are rough.
For Ag in S374 66% of the rms force isn't harmonic at 300 K, so that element's motion is rough from there.
No separate long-range electric term is added to the phonons, so the splitting of longitudinal from transverse optical modes is missing at Γ and rough near it.

Wall time and hardware
The phonons, the pair distributions and the neutron spectra together, in the learned potential, for S374 (60 atoms in the cell): 102 s on one H100 and 20 CPU cores, both shared with up to five other calculations.
